# Tests for magnetic moments: K4CrIr2O8

The nominal charges in K4CrIr2O8 are K +1, Cr +4, Ir +4 and O -2.

Our DFT code, spin-polarised r²SCAN+U with U in eV of Cr 5.42, Ir 3.59, polymorph S6, seeded moments: free atoms (some lines and columns)
Crystal: 30 atoms, lattice volume = 523.811 Å³
Starting moments: Σ|m| = 25.26 μB on 14 of 30 sites
SCF iter   1: F=-75459.885008 eV  dr2=5.68e2  M=22.686 μB ∫|m|=24.286 μB
SCF iter   2: F=-75879.975331 eV  dr2=1.34e2  M=7.928 μB ∫|m|=10.362 μB
SCF iter  18: F=-75978.099602 eV  dr2=7.71e-2  M=4.000 μB ∫|m|=4.381 μB
SCF iter  35: F=-75978.095222 eV  dr2=1.14e-5  M=4.000 μB ∫|m|=4.337 μB
SCF converged after 35 iterations
Magnetization: 4.0000 μB (134.0000 up, 130.0000 down)
Absolute magnetization: 4.3453 μB (∫|ρ↑−ρ↓|, with the PAW one-centre terms)
E sigma→0 (E₀):  -75978.095222 eV

Our DFT code, spin-polarised r²SCAN+U with U in eV of Cr 5.42, Ir 3.59, polymorph S6, seeded moments: nominal charges (some lines and columns)
Crystal: 30 atoms, lattice volume = 523.811 Å³
Starting moments: Σ|m| = 24.06 μB on 14 of 30 sites
SCF iter   1: dr2=2.90e2  M=17.698 μB ∫|m|=19.404 μB
SCF iter   2: dr2=1.26e2  M=16.046 μB ∫|m|=17.878 μB
SCF iter  12: F=-75975.016037 eV  dr2=3.89e-1  M=8.000 μB ∫|m|=12.414 μB
SCF iter  22: F=-75978.331830 eV  dr2=8.48e-7  M=4.000 μB ∫|m|=4.312 μB
SCF converged after 22 iterations
Magnetization: 4.0000 μB (134.0000 up, 130.0000 down)
Absolute magnetization: 4.3246 μB (∫|ρ↑−ρ↓|, with the PAW one-centre terms)
E sigma→0 (E₀):  -75978.331830 eV

Our DFT code, spin-polarised r²SCAN+U with U in eV of Cr 5.42, Ir 3.59, polymorph S6, seeded moments: last state (some lines and columns)
Crystal: 30 atoms, lattice volume = 523.811 Å³
Starting moments: Σ|m| = 3.68 μB on 10 of 30 sites
SCF iter   1: dr2=2.86e2  M=2.707 μB ∫|m|=3.044 μB
SCF iter   2: dr2=7.51e1  M=4.000 μB ∫|m|=4.124 μB
SCF iter  11: F=-75978.322178 eV  dr2=1.48e-2  M=4.000 μB ∫|m|=4.307 μB
SCF iter  20: F=-75978.331825 eV  dr2=1.05e-5  M=4.000 μB ∫|m|=4.311 μB
SCF converged after 20 iterations
Magnetization: 4.0000 μB (134.0000 up, 130.0000 down)
Absolute magnetization: 4.3232 μB (∫|ρ↑−ρ↓|, with the PAW one-centre terms)
E sigma→0 (E₀):  -75978.331825 eV

Our DFT code, spin-polarised r²SCAN+U with U in eV of Cr 5.42, Ir 3.6, polymorph S10, seeded moments: free atoms (some lines and columns)
Crystal: 30 atoms, lattice volume = 539.999 Å³
Starting moments: Σ|m| = 25.22 μB on 14 of 30 sites
SCF iter   1: F=-75599.748392 eV  dr2=4.15e2  M=21.281 μB ∫|m|=22.862 μB
SCF iter   2: F=-75910.907818 eV  dr2=8.02e1  M=14.552 μB ∫|m|=16.728 μB
SCF iter  31: F=-75978.216135 eV  dr2=3.97e-2  M=4.000 μB ∫|m|=4.337 μB
SCF iter  61: F=-75978.413062 eV  dr2=2.93e-5  M=4.000 μB ∫|m|=4.290 μB
SCF converged after 61 iterations
Magnetization: 4.0000 μB (134.0000 up, 130.0000 down)
Absolute magnetization: 4.3048 μB (∫|ρ↑−ρ↓|, with the PAW one-centre terms)
E sigma→0 (E₀):  -75978.413062 eV

Our DFT code, spin-polarised r²SCAN+U with U in eV of Cr 5.42, Ir 3.6, polymorph S10, seeded moments: nominal charges (some lines and columns)
Crystal: 30 atoms, lattice volume = 539.999 Å³
Starting moments: Σ|m| = 24.02 μB on 14 of 30 sites
SCF iter   1: dr2=2.04e2  M=17.644 μB ∫|m|=18.947 μB
SCF iter   2: dr2=9.69e1  M=15.999 μB ∫|m|=17.524 μB
SCF iter  12: F=-75978.069963 eV  dr2=1.10e-2  M=4.000 μB ∫|m|=4.431 μB
SCF iter  22: F=-75978.413086 eV  dr2=8.19e-6  M=4.000 μB ∫|m|=4.277 μB
SCF converged after 22 iterations
Magnetization: 4.0000 μB (134.0000 up, 130.0000 down)
Absolute magnetization: 4.2920 μB (∫|ρ↑−ρ↓|, with the PAW one-centre terms)
E sigma→0 (E₀):  -75978.413086 eV

Our DFT code, spin-polarised r²SCAN+U with U in eV of Cr 5.42, Ir 3.6, polymorph S10, seeded moments: last state (some lines and columns)
Crystal: 30 atoms, lattice volume = 539.999 Å³
Starting moments: Σ|m| = 3.66 μB on 10 of 30 sites
SCF iter   1: dr2=9.86e1  M=2.020 μB ∫|m|=2.569 μB
SCF iter   2: dr2=1.19e2  M=1.673 μB ∫|m|=2.410 μB
SCF iter  11: F=-75978.088170 eV  dr2=5.47e-1  M=4.000 μB ∫|m|=4.335 μB
SCF iter  21: F=-75978.311674 eV  dr2=2.63e-5  M=4.000 μB ∫|m|=4.324 μB
SCF converged after 21 iterations
Magnetization: 4.0000 μB (134.0000 up, 130.0000 down)
Absolute magnetization: 4.3354 μB (∫|ρ↑−ρ↓|, with the PAW one-centre terms)
E sigma→0 (E₀):  -75978.311674 eV

Our DFT code, spin-polarised r²SCAN+U with U in eV of Cr 5.39, Ir 3.51, polymorph S18, seeded moments: free atoms (some lines and columns)
Crystal: 60 atoms, lattice volume = 1096.154 Å³
Starting moments: Σ|m| = 49.16 μB on 20 of 60 sites
SCF iter   1: F=-151111.903169 eV  dr2=9.20e2  M=44.670 μB ∫|m|=47.827 μB
SCF iter   2: F=-151857.302825 eV  dr2=1.31e2  M=20.484 μB ∫|m|=27.873 μB
SCF iter  18: F=-151957.046927 eV  dr2=2.81e-2  M=8.000 μB ∫|m|=11.236 μB
SCF iter  35: F=-151957.198022 eV  dr2=6.89e-6  M=8.000 μB ∫|m|=8.613 μB
SCF converged after 35 iterations
Magnetization: 8.0000 μB (268.0000 up, 260.0000 down)
Absolute magnetization: 8.6333 μB (∫|ρ↑−ρ↓|, with the PAW one-centre terms)
E sigma→0 (E₀):  -151957.198022 eV

Our DFT code, spin-polarised r²SCAN+U with U in eV of Cr 5.39, Ir 3.51, polymorph S18, seeded moments: nominal charges (some lines and columns)
Crystal: 60 atoms, lattice volume = 1096.154 Å³
Starting moments: Σ|m| = 46.76 μB on 20 of 60 sites
SCF iter   1: dr2=3.92e2  M=34.701 μB ∫|m|=37.442 μB
SCF iter   2: dr2=1.99e2  M=31.999 μB ∫|m|=34.869 μB
SCF iter  18: F=-151956.335712 eV  dr2=6.35e-1  M=8.000 μB ∫|m|=13.435 μB
SCF iter  35: F=-151957.315355 eV  dr2=5.57e-6  M=8.000 μB ∫|m|=8.630 μB
SCF converged after 35 iterations
Magnetization: 8.0000 μB (268.0000 up, 260.0000 down)
Absolute magnetization: 8.6529 μB (∫|ρ↑−ρ↓|, with the PAW one-centre terms)
E sigma→0 (E₀):  -151957.315355 eV

Our DFT code, spin-polarised r²SCAN+U with U in eV of Cr 5.39, Ir 3.51, polymorph S18, seeded moments: last state (some lines and columns)
Crystal: 60 atoms, lattice volume = 1096.154 Å³
Starting moments: Σ|m| = 7.34 μB on 20 of 60 sites
SCF iter   1: dr2=2.78e2  M=1.999 μB ∫|m|=4.573 μB
SCF iter   2: dr2=4.11e2  M=2.138 μB ∫|m|=4.820 μB
SCF iter  11: F=-151956.995498 eV  dr2=7.12e-1  M=8.000 μB ∫|m|=8.651 μB
SCF iter  21: F=-151957.315355 eV  dr2=2.88e-5  M=8.000 μB ∫|m|=8.601 μB
SCF converged after 21 iterations
Magnetization: 8.0000 μB (268.0000 up, 260.0000 down)
Absolute magnetization: 8.6242 μB (∫|ρ↑−ρ↓|, with the PAW one-centre terms)
E sigma→0 (E₀):  -151957.315355 eV

Our DFT code, spin-polarised r²SCAN+U with U in eV of Cr 5.43, Ir 3.57, polymorph S2, seeded moments: free atoms (some lines and columns)
Crystal: 60 atoms, lattice volume = 1063.966 Å³
Starting moments: Σ|m| = 50.46 μB on 28 of 60 sites
SCF iter   1: F=-151137.575829 eV  dr2=8.94e2  M=43.945 μB ∫|m|=46.957 μB
SCF iter   2: F=-151849.900734 eV  dr2=1.35e2  M=23.980 μB ∫|m|=30.116 μB
SCF iter  20: F=-151956.423922 eV  dr2=1.22e-2  M=8.000 μB ∫|m|=11.298 μB
SCF iter  38: F=-151956.472656 eV  dr2=6.80e-6  M=8.000 μB ∫|m|=8.752 μB
SCF converged after 38 iterations
Magnetization: 8.0000 μB (268.0000 up, 260.0000 down)
Absolute magnetization: 8.7731 μB (∫|ρ↑−ρ↓|, with the PAW one-centre terms)
E sigma→0 (E₀):  -151956.472642 eV

Our DFT code, spin-polarised r²SCAN+U with U in eV of Cr 5.43, Ir 3.57, polymorph S2, seeded moments: nominal charges (some lines and columns)
Crystal: 60 atoms, lattice volume = 1063.966 Å³
Starting moments: Σ|m| = 48.06 μB on 28 of 60 sites
SCF iter   1: dr2=4.08e2  M=35.090 μB ∫|m|=37.746 μB
SCF iter   2: dr2=2.03e2  M=31.926 μB ∫|m|=34.798 μB
SCF iter  21: F=-151956.438649 eV  dr2=3.62e-2  M=8.000 μB ∫|m|=10.395 μB
SCF iter  41: F=-151956.472678 eV  dr2=3.83e-5  M=8.000 μB ∫|m|=8.752 μB
SCF converged after 41 iterations
Magnetization: 8.0000 μB (268.0000 up, 260.0000 down)
Absolute magnetization: 8.7723 μB (∫|ρ↑−ρ↓|, with the PAW one-centre terms)
E sigma→0 (E₀):  -151956.472658 eV

Our DFT code, spin-polarised r²SCAN+U with U in eV of Cr 5.43, Ir 3.57, polymorph S2, seeded moments: last state (some lines and columns)
Crystal: 60 atoms, lattice volume = 1063.966 Å³
Starting moments: Σ|m| = 7.54 μB on 22 of 60 sites
SCF iter   1: dr2=2.18e2  M=4.884 μB ∫|m|=5.598 μB
SCF iter   2: dr2=1.36e2  M=5.962 μB ∫|m|=6.540 μB
SCF iter  14: F=-151956.571927 eV  dr2=2.99e-1  M=8.000 μB ∫|m|=8.729 μB
SCF iter  26: F=-151956.984200 eV  dr2=4.63e-5  M=8.000 μB ∫|m|=8.594 μB
SCF converged after 26 iterations
Magnetization: 8.0000 μB (268.0000 up, 260.0000 down)
Absolute magnetization: 8.6248 μB (∫|ρ↑−ρ↓|, with the PAW one-centre terms)
E sigma→0 (E₀):  -151956.984200 eV

Our DFT code, spin-polarised r²SCAN+U with U in eV of Cr 5.39, Ir 3.51, polymorph S26, seeded moments: free atoms (some lines and columns)
Crystal: 60 atoms, lattice volume = 1094.390 Å³
Starting moments: Σ|m| = 50.58 μB on 28 of 60 sites
SCF iter   1: F=-151122.338841 eV  dr2=9.10e2  M=44.682 μB ∫|m|=47.491 μB
SCF iter   2: F=-151869.403276 eV  dr2=1.15e2  M=21.988 μB ∫|m|=28.810 μB
SCF iter  19: F=-151956.970122 eV  dr2=2.80e-2  M=8.000 μB ∫|m|=10.957 μB
SCF iter  36: F=-151957.238732 eV  dr2=4.97e-6  M=8.000 μB ∫|m|=8.613 μB
SCF converged after 36 iterations
Magnetization: 8.0000 μB (268.0000 up, 260.0000 down)
Absolute magnetization: 8.6355 μB (∫|ρ↑−ρ↓|, with the PAW one-centre terms)
E sigma→0 (E₀):  -151957.238732 eV

Our DFT code, spin-polarised r²SCAN+U with U in eV of Cr 5.39, Ir 3.51, polymorph S26, seeded moments: nominal charges (some lines and columns)
Crystal: 60 atoms, lattice volume = 1094.390 Å³
Starting moments: Σ|m| = 48.18 μB on 28 of 60 sites
SCF iter   1: dr2=3.98e2  M=34.840 μB ∫|m|=37.484 μB
SCF iter   2: dr2=1.92e2  M=32.000 μB ∫|m|=34.759 μB
SCF iter  37: F=-151954.893112 eV  dr2=3.67e-1  M=11.995 μB ∫|m|=14.011 μB
SCF iter  73: F=-151957.239371 eV  dr2=4.90e-5  M=8.000 μB ∫|m|=8.608 μB
SCF converged after 73 iterations
Magnetization: 8.0000 μB (268.0000 up, 260.0000 down)
Absolute magnetization: 8.6303 μB (∫|ρ↑−ρ↓|, with the PAW one-centre terms)
E sigma→0 (E₀):  -151957.239371 eV

Our DFT code, spin-polarised r²SCAN+U with U in eV of Cr 5.39, Ir 3.51, polymorph S26, seeded moments: last state (some lines and columns)
Crystal: 60 atoms, lattice volume = 1094.390 Å³
Starting moments: Σ|m| = 7.52 μB on 22 of 60 sites
SCF iter   1: dr2=2.06e2  M=2.235 μB ∫|m|=4.415 μB
SCF iter   2: dr2=6.84e1  M=7.964 μB ∫|m|=8.118 μB
SCF iter  11: F=-151957.046660 eV  dr2=4.48e-1  M=8.000 μB ∫|m|=8.685 μB
SCF iter  20: F=-151957.238737 eV  dr2=1.57e-5  M=8.000 μB ∫|m|=8.595 μB
SCF converged after 20 iterations
Magnetization: 8.0000 μB (268.0000 up, 260.0000 down)
Absolute magnetization: 8.6172 μB (∫|ρ↑−ρ↓|, with the PAW one-centre terms)
E sigma→0 (E₀):  -151957.238737 eV

Our DFT code, spin-polarised r²SCAN+U with U in eV of Cr 5.42, Ir 3.79, polymorph S3, seeded moments: free atoms (some lines and columns)
Crystal: 30 atoms, lattice volume = 536.166 Å³
Starting moments: Σ|m| = 25.3 μB on 14 of 30 sites
SCF iter   1: F=-75575.003334 eV  dr2=4.38e2  M=21.948 μB ∫|m|=23.542 μB
SCF iter   2: F=-75932.780790 eV  dr2=6.18e1  M=8.964 μB ∫|m|=13.262 μB
SCF iter  18: F=-75977.112893 eV  dr2=6.08e-1  M=4.000 μB ∫|m|=6.840 μB
SCF iter  34: F=-75977.556073 eV  dr2=7.40e-6  M=4.000 μB ∫|m|=4.297 μB
SCF converged after 34 iterations
Magnetization: 4.0000 μB (134.0000 up, 130.0000 down)
Absolute magnetization: 4.3038 μB (∫|ρ↑−ρ↓|, with the PAW one-centre terms)
E sigma→0 (E₀):  -75977.556071 eV

Our DFT code, spin-polarised r²SCAN+U with U in eV of Cr 5.42, Ir 3.79, polymorph S3, seeded moments: nominal charges (some lines and columns)
Crystal: 30 atoms, lattice volume = 536.166 Å³
Starting moments: Σ|m| = 24.1 μB on 14 of 30 sites
SCF iter   1: dr2=2.06e2  M=17.739 μB ∫|m|=19.047 μB
SCF iter   2: dr2=9.19e1  M=15.999 μB ∫|m|=17.451 μB
SCF iter  17: F=-75977.406611 eV  dr2=1.49e-1  M=4.000 μB ∫|m|=6.215 μB
SCF iter  32: F=-75977.556068 eV  dr2=5.69e-6  M=4.000 μB ∫|m|=4.302 μB
SCF converged after 32 iterations
Magnetization: 4.0000 μB (134.0000 up, 130.0000 down)
Absolute magnetization: 4.3092 μB (∫|ρ↑−ρ↓|, with the PAW one-centre terms)
E sigma→0 (E₀):  -75977.556067 eV

Our DFT code, spin-polarised r²SCAN+U with U in eV of Cr 5.42, Ir 3.79, polymorph S3, seeded moments: last state (some lines and columns)
Crystal: 30 atoms, lattice volume = 536.166 Å³
Starting moments: Σ|m| = 3.84 μB on 12 of 30 sites
SCF iter   1: dr2=7.12e1  M=2.850 μB ∫|m|=2.975 μB
SCF iter   2: dr2=3.32e1  M=3.875 μB ∫|m|=3.960 μB
SCF iter  17: F=-75977.169780 eV  dr2=4.28e-1  M=4.000 μB ∫|m|=5.621 μB
SCF iter  32: F=-75977.556065 eV  dr2=4.02e-6  M=4.000 μB ∫|m|=4.306 μB
SCF converged after 32 iterations
Magnetization: 4.0000 μB (134.0000 up, 130.0000 down)
Absolute magnetization: 4.3130 μB (∫|ρ↑−ρ↓|, with the PAW one-centre terms)
E sigma→0 (E₀):  -75977.556063 eV

Our DFT code, spin-polarised r²SCAN+U with U in eV of Cr 5.4, Ir 3.58, polymorph S44, seeded moments: free atoms (some lines and columns)
Crystal: 30 atoms, lattice volume = 550.393 Å³
Starting moments: Σ|m| = 25.3 μB on 14 of 30 sites
SCF iter   1: F=-75557.222973 eV  dr2=4.59e2  M=22.418 μB ∫|m|=23.862 μB
SCF iter   2: F=-75925.368055 eV  dr2=6.62e1  M=12.524 μB ∫|m|=15.474 μB
SCF iter  17: F=-75976.790796 eV  dr2=1.90e0  M=4.000 μB ∫|m|=7.083 μB
SCF iter  32: F=-75978.374953 eV  dr2=4.34e-6  M=4.000 μB ∫|m|=4.343 μB
SCF converged after 32 iterations
Magnetization: 4.0000 μB (134.0000 up, 130.0000 down)
Absolute magnetization: 4.3552 μB (∫|ρ↑−ρ↓|, with the PAW one-centre terms)
E sigma→0 (E₀):  -75978.374953 eV

Our DFT code, spin-polarised r²SCAN+U with U in eV of Cr 5.4, Ir 3.58, polymorph S44, seeded moments: nominal charges (some lines and columns)
Crystal: 30 atoms, lattice volume = 550.393 Å³
Starting moments: Σ|m| = 24.1 μB on 14 of 30 sites
SCF iter   1: dr2=2.01e2  M=17.524 μB ∫|m|=18.824 μB
SCF iter   2: dr2=1.00e2  M=16.000 μB ∫|m|=17.523 μB
SCF iter   9: dr2=2.30e-1  M=8.714 μB ∫|m|=14.139 μB
SCF iter  16: F=-75978.375013 eV  dr2=9.82e-6  M=4.000 μB ∫|m|=4.301 μB
SCF converged after 16 iterations
Magnetization: 4.0000 μB (134.0000 up, 130.0000 down)
Absolute magnetization: 4.3132 μB (∫|ρ↑−ρ↓|, with the PAW one-centre terms)
E sigma→0 (E₀):  -75978.375013 eV

Our DFT code, spin-polarised r²SCAN+U with U in eV of Cr 5.4, Ir 3.58, polymorph S44, seeded moments: last state (some lines and columns)
Crystal: 30 atoms, lattice volume = 550.393 Å³
Starting moments: Σ|m| = 3.66 μB on 10 of 30 sites
SCF iter   1: dr2=1.10e2  M=1.197 μB ∫|m|=2.254 μB
SCF iter   2: dr2=3.59e1  M=3.907 μB ∫|m|=3.996 μB
SCF iter  11: F=-75978.206185 eV  dr2=3.81e-1  M=4.000 μB ∫|m|=4.338 μB
SCF iter  21: F=-75978.371658 eV  dr2=9.38e-6  M=4.000 μB ∫|m|=4.300 μB
SCF converged after 21 iterations
Magnetization: 4.0000 μB (134.0000 up, 130.0000 down)
Absolute magnetization: 4.3122 μB (∫|ρ↑−ρ↓|, with the PAW one-centre terms)
E sigma→0 (E₀):  -75978.371658 eV

Our DFT code, spin-polarised r²SCAN+U with U in eV of Cr 5.43, Ir 3.6, polymorph S7, seeded moments: free atoms (some lines and columns)
Crystal: 30 atoms, lattice volume = 532.548 Å³
Starting moments: Σ|m| = 25.24 μB on 14 of 30 sites
SCF iter   1: F=-75602.144974 eV  dr2=4.13e2  M=21.013 μB ∫|m|=22.638 μB
SCF iter   2: F=-75902.579476 eV  dr2=8.91e1  M=15.246 μB ∫|m|=17.234 μB
SCF iter  18: F=-75978.082644 eV  dr2=6.36e-2  M=4.000 μB ∫|m|=6.200 μB
SCF iter  34: F=-75978.178165 eV  dr2=6.68e-6  M=4.000 μB ∫|m|=4.443 μB
SCF converged after 34 iterations
Magnetization: 4.0000 μB (134.0000 up, 130.0000 down)
Absolute magnetization: 4.4572 μB (∫|ρ↑−ρ↓|, with the PAW one-centre terms)
E sigma→0 (E₀):  -75978.178165 eV

Our DFT code, spin-polarised r²SCAN+U with U in eV of Cr 5.43, Ir 3.6, polymorph S7, seeded moments: nominal charges (some lines and columns)
Crystal: 30 atoms, lattice volume = 532.548 Å³
Starting moments: Σ|m| = 24.04 μB on 14 of 30 sites
SCF iter   1: dr2=2.00e2  M=17.379 μB ∫|m|=18.763 μB
SCF iter   2: dr2=1.05e2  M=15.996 μB ∫|m|=17.461 μB
SCF iter  18: F=-75978.006350 eV  dr2=1.08e-1  M=4.000 μB ∫|m|=6.496 μB
SCF iter  35: F=-75978.180518 eV  dr2=1.27e-5  M=4.000 μB ∫|m|=4.470 μB
SCF converged after 35 iterations
Magnetization: 4.0000 μB (134.0000 up, 130.0000 down)
Absolute magnetization: 4.4850 μB (∫|ρ↑−ρ↓|, with the PAW one-centre terms)
E sigma→0 (E₀):  -75978.180518 eV

Our DFT code, spin-polarised r²SCAN+U with U in eV of Cr 5.43, Ir 3.6, polymorph S7, seeded moments: last state (some lines and columns)
Crystal: 30 atoms, lattice volume = 532.548 Å³
Starting moments: Σ|m| = 3.66 μB on 10 of 30 sites
SCF iter   1: dr2=1.09e2  M=1.854 μB ∫|m|=2.387 μB
SCF iter   2: dr2=7.99e1  M=2.984 μB ∫|m|=3.242 μB
SCF iter  11: F=-75978.117584 eV  dr2=4.36e-1  M=4.000 μB ∫|m|=4.374 μB
SCF iter  21: F=-75978.305579 eV  dr2=2.43e-5  M=4.000 μB ∫|m|=4.331 μB
SCF converged after 21 iterations
Magnetization: 4.0000 μB (134.0000 up, 130.0000 down)
Absolute magnetization: 4.3421 μB (∫|ρ↑−ρ↓|, with the PAW one-centre terms)
E sigma→0 (E₀):  -75978.305579 eV

Our DFT code, spin-polarised r²SCAN+U with U in eV of Cr 5.42, Ir 3.59, polymorph S8, seeded moments: free atoms (some lines and columns)
Crystal: 60 atoms, lattice volume = 1072.648 Å³
Starting moments: Σ|m| = 50.49 μB on 28 of 60 sites
SCF iter   1: F=-151179.017901 eV  dr2=8.50e2  M=43.047 μB ∫|m|=46.175 μB
SCF iter   2: F=-151824.319958 eV  dr2=1.59e2  M=27.374 μB ∫|m|=32.497 μB
SCF iter  21: F=-151955.788204 eV  dr2=7.70e-1  M=7.775 μB ∫|m|=12.518 μB
SCF iter  40: F=-151956.588467 eV  dr2=1.94e-5  M=8.000 μB ∫|m|=8.634 μB
SCF converged after 40 iterations
Magnetization: 8.0000 μB (268.0000 up, 260.0000 down)
Absolute magnetization: 8.6549 μB (∫|ρ↑−ρ↓|, with the PAW one-centre terms)
E sigma→0 (E₀):  -151956.588453 eV

Our DFT code, spin-polarised r²SCAN+U with U in eV of Cr 5.42, Ir 3.59, polymorph S8, seeded moments: nominal charges (some lines and columns)
Crystal: 60 atoms, lattice volume = 1072.648 Å³
Starting moments: Σ|m| = 48.09 μB on 28 of 60 sites
SCF iter   1: dr2=4.06e2  M=35.167 μB ∫|m|=37.749 μB
SCF iter   2: dr2=1.86e2  M=31.889 μB ∫|m|=34.724 μB
SCF iter  18: F=-151955.036086 eV  dr2=1.03e0  M=8.000 μB ∫|m|=15.042 μB
SCF iter  35: F=-151956.348351 eV  dr2=3.98e-5  M=8.000 μB ∫|m|=8.750 μB
SCF converged after 35 iterations
Magnetization: 8.0000 μB (268.0000 up, 260.0000 down)
Absolute magnetization: 8.7711 μB (∫|ρ↑−ρ↓|, with the PAW one-centre terms)
E sigma→0 (E₀):  -151956.348266 eV

Our DFT code, spin-polarised r²SCAN+U with U in eV of Cr 5.42, Ir 3.59, polymorph S8, seeded moments: last state (some lines and columns)
Crystal: 60 atoms, lattice volume = 1072.648 Å³
Starting moments: Σ|m| = 7.54 μB on 22 of 60 sites
SCF iter   1: dr2=1.88e2  M=4.916 μB ∫|m|=5.465 μB
SCF iter   2: dr2=2.44e2  M=4.920 μB ∫|m|=5.611 μB
SCF iter  11: F=-151956.333113 eV  dr2=9.38e-1  M=8.000 μB ∫|m|=8.677 μB
SCF iter  21: F=-151956.760348 eV  dr2=3.59e-5  M=8.000 μB ∫|m|=8.608 μB
SCF converged after 21 iterations
Magnetization: 8.0000 μB (268.0000 up, 260.0000 down)
Absolute magnetization: 8.6313 μB (∫|ρ↑−ρ↓|, with the PAW one-centre terms)
E sigma→0 (E₀):  -151956.760348 eV

Our DFT code, spin-polarised r²SCAN+U with U in eV of Cr 5.41, Ir 3.53, polymorph S9, seeded moments: free atoms (some lines and columns)
Crystal: 30 atoms, lattice volume = 544.137 Å³
Starting moments: Σ|m| = 25.28 μB on 14 of 30 sites
SCF iter   1: F=-75555.664395 eV  dr2=4.60e2  M=22.408 μB ∫|m|=23.843 μB
SCF iter   2: F=-75927.740155 eV  dr2=6.33e1  M=12.700 μB ∫|m|=15.523 μB
SCF iter  17: F=-75978.148501 eV  dr2=2.64e-1  M=4.000 μB ∫|m|=6.385 μB
SCF iter  33: F=-75978.357153 eV  dr2=1.86e-6  M=4.000 μB ∫|m|=4.345 μB
SCF converged after 33 iterations
Magnetization: 4.0000 μB (134.0000 up, 130.0000 down)
Absolute magnetization: 4.3509 μB (∫|ρ↑−ρ↓|, with the PAW one-centre terms)
E sigma→0 (E₀):  -75978.357153 eV

Our DFT code, spin-polarised r²SCAN+U with U in eV of Cr 5.41, Ir 3.53, polymorph S9, seeded moments: nominal charges (some lines and columns)
Crystal: 30 atoms, lattice volume = 544.137 Å³
Starting moments: Σ|m| = 24.08 μB on 14 of 30 sites
SCF iter   1: dr2=1.99e2  M=17.396 μB ∫|m|=18.681 μB
SCF iter   2: dr2=9.93e1  M=16.000 μB ∫|m|=17.388 μB
SCF iter  21: F=-75977.996398 eV  dr2=2.96e-1  M=4.000 μB ∫|m|=6.641 μB
SCF iter  41: F=-75978.356961 eV  dr2=7.55e-6  M=4.000 μB ∫|m|=4.354 μB
SCF converged after 41 iterations
Magnetization: 4.0000 μB (134.0000 up, 130.0000 down)
Absolute magnetization: 4.3600 μB (∫|ρ↑−ρ↓|, with the PAW one-centre terms)
E sigma→0 (E₀):  -75978.356961 eV

Our DFT code, spin-polarised r²SCAN+U with U in eV of Cr 5.41, Ir 3.53, polymorph S9, seeded moments: last state (some lines and columns)
Crystal: 30 atoms, lattice volume = 544.137 Å³
Starting moments: Σ|m| = 3.88 μB on 12 of 30 sites
SCF iter   1: dr2=1.60e2  M=2.561 μB ∫|m|=2.790 μB
SCF iter   2: dr2=4.85e1  M=3.986 μB ∫|m|=4.065 μB
SCF iter  16: F=-75978.334901 eV  dr2=8.24e-4  M=4.000 μB ∫|m|=4.314 μB
SCF iter  30: F=-75978.357154 eV  dr2=2.94e-6  M=4.000 μB ∫|m|=4.321 μB
SCF converged after 30 iterations
Magnetization: 4.0000 μB (134.0000 up, 130.0000 down)
Absolute magnetization: 4.3278 μB (∫|ρ↑−ρ↓|, with the PAW one-centre terms)
E sigma→0 (E₀):  -75978.357154 eV
